# Inelastic neutron scattering: FeCuNiO3, polymorph S252

The nominal charges in FeCuNiO3 are Fe +2, Cu +2, Ni +2 and O -2.

Inelastic neutron scattering of polymorph S252: peaks of a powder's coherent one-phonon spectrum at 20 K, from the learned potential's phonons, averaged over Q from 2 to 10 1/Å
A peak is a bin, 1.19 meV wide, that stands over three combined standard errors above the dip between it and any higher one. The search starts after the first bin that lies wholly above 0.1 THz, and at most the ten highest are listed.
| Energy (meV) | THz | S (fm² per meV and atom) | Standard error of S over ten batches of directions |
| --- | --- | --- | --- |
| 11.3 | 2.74 | 0.2707 | ±0.0059 |
| 20.9 | 5.05 | 0.1692 | ±0.0032 |
| 31.6 | 7.65 | 0.0507 | ±0.0024 |
| 38.8 | 9.38 | 0.0519 | ±0.0018 |
| 44.8 | 10.82 | 0.0733 | ±0.0025 |
| 49.5 | 11.97 | 0.0727 | ±0.0013 |
| 51.9 | 12.55 | 0.0434 | ±0.0014 |
| 54.3 | 13.13 | 0.0517 | ±0.0015 |
| 63.8 | 15.44 | 0.0346 | ±0.0015 |
| 77.0 | 18.61 | 0.0314 | ±0.0009 |

Limits and warnings
The bars cover the sampling alone. Incoherent scattering, absorption, scattering by several phonons and the modes' widths are left out, as is which Q and E an instrument can reach.
No separate long-range electric term is added to the phonons, so the splitting of longitudinal from transverse optical modes is missing at Γ and rough near it.
The potential has no spins, and magnetic scattering is left out.

Wall time and hardware
The phonons, the pair distributions and the neutron spectra together, in the learned potential, for S252 (48 atoms in the cell): 95 s on one H100 and 20 CPU cores, both shared with up to five other calculations.
